# Thermodynamic integration for S1: Mg3TeI10

Its self-consistent runs, the preliminary ones and those for corrections included. Energies and band edges depend on the cutoff and k-points, and different programs and functionals share no zero
| Program | Functional | Cutoff (eV) | Cell | Å³/atom | k-points | Energy (eV) | Pressure (GPa) | Largest force (eV/Å) |
| --- | --- | --- | --- | --- | --- | --- | --- | --- |
| VASP | r2scan+rvv10 | 600 | Mg6Te2I20 | 37.152 | 7 | −584.65413 | −0.015 | 0.0366 |
| VASP | r2scan+rvv10 | 600 | Mg12Te4I40 | 45.428 | 2 | −1158.00088 | −0.058 | 1.5068 |
| VASP | r2scan+rvv10 | 600 | Mg12Te4I40 | 39.762 | 2 | −1164.38229 | 0.409 | 1.9450 |
| VASP | r2scan+rvv10 | 600 | Mg12Te4I40 | 45.756 | 2 | −1153.92994 | −0.497 | 2.0021 |
| VASP | r2scan+rvv10 | 600 | Mg12Te4I40 | 37.291 | 2 | −1168.27616 | 0.161 | 0.9730 |
| VASP | r2scan+rvv10 | 600 | Mg12Te4I40 | 52.299 | 2 | −1148.98880 | −0.162 | 2.3133 |
| VASP | r2scan+rvv10 | 600 | Mg12Te4I40 | 50.665 | 2 | −1153.43304 | −0.552 | 2.0830 |
| VASP | r2scan+rvv10 | 600 | Mg12Te4I40 | 40.238 | 2 | −1164.39960 | −0.769 | 2.2232 |
| VASP | r2scan+rvv10 | 600 | Mg12Te4I40 | 38.015 | 2 | −1166.24113 | −0.156 | 1.1105 |
| VASP | r2scan+rvv10 | 600 | Mg12Te4I40 | 46.121 | 2 | −1156.46328 | −0.569 | 1.8569 |
| VASP | r2scan+rvv10 | 600 | Mg12Te4I40 | 38.891 | 2 | −1166.78109 | −0.427 | 1.3471 |
| VASP | r2scan+rvv10 | 600 | Mg12Te4I40 | 37.865 | 2 | −1167.65857 | 0.182 | 0.9874 |
| VASP | r2scan+rvv10 | 600 | Mg12Te4I40 | 37.629 | 2 | −1167.25585 | 0.325 | 1.1614 |
| VASP | r2scan+rvv10 | 600 | Mg12Te4I40 | 52.239 | 2 | −1150.44567 | −0.975 | 2.6109 |
